# Thermoelectric transport: Li2Cr2AsBr5, polymorph F2

The nominal charges in Li2Cr2AsBr5 are Li +1, Cr +3, As -3 and Br -1.

Seebeck coefficient from the bands alone at 300 K, by net doping, for F2-1 with a gap of 0.77 eV, in μV/K (VASP, r²SCAN+U without spin–orbit coupling; BoltzTraP2; ± is the largest change with a tenth of the k-points left out)
| State | Carriers | 10¹⁸ per cm³ | 10¹⁹ | 10²⁰ | 10¹⁹, with the rate following the density of states |
| --- | --- | --- | --- | --- | --- |
| F2-1 | holes | +550 | +351 ± 1 | +146 | +358 |
| F2-1 | electrons | −608 | −410 ± 1 | −208 | −433 |

Spins
U − J is 2.1 eV on Cr d, as fixed by matching HSE06's moment in this compound. The moments were started opposed, as in the lowest of the calculated orders, and the cell ended with 0.0 μB. That state is kept at every temperature.

No power factor or zT
Neither is given for holes and electrons, since their scattering wasn't calculated.
